# Carrier masses: LiErAlPbBr9, polymorph S9

The nominal charges in LiErAlPbBr9 are Li +1, Er +3, Al +3, Pb +2 and Br -1.

Band edges (VASP, r²SCAN without spin–orbit coupling; interpolated by BoltzTraP2)
| State | Share that it stands for at 300 K | k-points | Valence top (eV) | Conduction bottom (eV) | Gap (eV) | Fit's miss at held-out points (meV) |
| --- | --- | --- | --- | --- | --- | --- |
| S9 | 1.00 | 91 | −0.611 | 3.254 | 3.865 | 1.1 |

Effective masses at 300 K and a net doping of 10¹⁷ per cm³, in mₑ (BoltzTraP2; the conductivity mass is the harmonic mean of three perpendicular axes; k and [u v w], a lattice direction within 8°, refer to the cell that was run, which may be oblique and unlike the conventional one, and directions in round brackets are Cartesian in its frame; ± is the largest change with a tenth of the k-points left out)
| State | Carriers | Edge's character in the run that relaxed the cell | Edge at k | Valleys there, with spin | Band's width (eV) | Conductivity mass | Lightest | Heaviest | Density-of-states mass |
| --- | --- | --- | --- | --- | --- | --- | --- | --- | --- |
| S9 | holes | Br p 93% | (0, 0.5, 0.5) | 2 | 0.06 | 17.4 ± 0.2 | 7.2 along [0 0 1] | over 30 along (−0.40, 0.91, 0.13) | 7.4 |
| S9 | electrons | Pb p 64%, Br p 15%, Br s 11% | (0, 0.5, 0.5) | 2 | 0.24 | 1.32 ± 0.01 | 0.84 along (0.97, −0.19, −0.14) | 5.6 along [0 1 −1] | 1.4 |

The undoped crystal, with the gap for atoms at rest as these bands have it
| State | T (K) | Gap (eV) | N_c (per cm³) | N_v (per cm³) | Carriers of each kind (per cm³) |
| --- | --- | --- | --- | --- | --- |
| S9 | 300 | 3.86 | 4.4×10¹⁹ | 5.1×10²⁰ | 5.2×10⁻¹³ |
| S9 | 600 | 3.86 | 1.5×10²⁰ | 8.9×10²⁰ | 21000 |
| S9 | 900 | 3.86 | 3.1×10²⁰ | 1.3×10²¹ | 9.6×10⁹ |

The doped crystal at 300 K with one time between collisions (none for a conductivity mass over 3, and no Hall factor across an axis with such a mass)
| State | Carriers | Hall factor at 10¹⁷, for a field along the lightest, middle and heaviest axes |
| --- | --- | --- |
| S9 | electrons | none, none, 1.04 |

No mobility from the Boltzmann equation
For holes: The holes' conductivity mass is over 3 electron masses, so they would go only about an atomic spacing between collisions, and band transport doesn't describe them.
For electrons: It would need the static permittivity and the elastic constants of this cell from DFT.

Wall time and hardware
VASP, r²SCAN, the density and the bands at 91 k-points, with their fit; 52 atoms; 4368 s on 60 CPUs (Intel Xeon)
BoltzTraP2, four fits of the bands with their transport sums; 52 atoms; 13 s on 4 CPUs (Intel Xeon)
BoltzTraP2, one fit with the sums for the Hall factor; 52 atoms; 10 s on 16 CPUs (AMD EPYC)
